# A shear to the peak of the stress for S4: Cs5NaSb2O8

Its self-consistent runs. A gap that is reported also takes in k-points off these meshes
| Program | Functional | Cutoff (eV) | Cell | Å³/atom | k-points | Energy (eV) | Band edges on its mesh (eV) | Pressure (GPa) | Largest force (eV/Å) |
| --- | --- | --- | --- | --- | --- | --- | --- | --- | --- |
| Our DFT code | r2scan+rvv10 | 500 | Cs10Na2Sb4O16 | 22.336 | 10 | −94908.61267 | 4.6179 8.1815 | −0.065 | 0.0011 |
| Our DFT code | r2scan+rvv10 | 500 | Cs10Na2Sb4O16 | 22.560 | 10 | −94908.59907 | 4.5276 8.0644 | −0.374 | 0.0010 |
| Our DFT code | r2scan+rvv10 | 500 | Cs10Na2Sb4O16 | 22.560 | 10 | −94908.59982 | 4.5201 8.0679 | −0.404 | 0.0016 |
| Our DFT code | r2scan+rvv10 | 500 | Cs10Na2Sb4O16 | 22.560 | 10 | −94908.59910 | 4.5276 8.0644 | −0.373 | 0.0010 |
| Our DFT code | r2scan+rvv10 | 500 | Cs10Na2Sb4O16 | 22.287 | 10 | −94908.61305 | 4.6374 8.2079 | 0.004 | 0.0006 |
| Our DFT code | r2scan+rvv10 | 500 | Cs10Na2Sb4O16 | 22.290 | 10 | −94908.61305 | 4.6363 8.2062 | −0.000 | 0.0018 |
| Our DFT code | r2scan+rvv10 | 500 | Cs10Na2Sb4O16 | 22.151 | 10 | −94908.52120 | 4.7049 8.2814 | 0.204 | 0.0016 |
| Our DFT code | r2scan+rvv10 | 500 | Cs10Na2Sb4O16 | 22.294 | 10 | −94908.52496 | 4.6451 8.2049 | −0.007 | 0.0005 |
| Our DFT code | r2scan+rvv10 | 500 | Cs10Na2Sb4O16 | 22.291 | 10 | −94908.52509 | 4.6469 8.2061 | −0.001 | 0.0007 |
| Our DFT code | r2scan+rvv10 | 500 | Cs10Na2Sb4O16 | 22.293 | 10 | −94908.24374 | 4.6829 8.2055 | 0.012 | 0.0008 |
| Our DFT code | r2scan+rvv10 | 500 | Cs10Na2Sb4O16 | 22.296 | 10 | −94908.24225 | 4.6802 8.2045 | 0.004 | 0.0015 |
| Our DFT code | r2scan+rvv10 | 500 | Cs10Na2Sb4O16 | 22.300 | 10 | −94907.77468 | 4.7343 8.2034 | 0.040 | 0.0014 |
| Our DFT code | r2scan+rvv10 | 500 | Cs10Na2Sb4O16 | 22.323 | 10 | −94907.76956 | 4.7206 8.1922 | 0.014 | 0.0017 |
| Our DFT code | r2scan+rvv10 | 500 | Cs10Na2Sb4O16 | 22.334 | 10 | −94907.76948 | 4.7152 8.1861 | 0.001 | 0.0005 |
| Our DFT code | r2scan+rvv10 | 500 | Cs10Na2Sb4O16 | 22.370 | 10 | −94907.15453 | 4.7067 8.1653 | 0.149 | 0.0007 |
| Our DFT code | r2scan+rvv10 | 500 | Cs10Na2Sb4O16 | 22.501 | 10 | −94907.16564 | 4.6158 8.0972 | 0.114 | 0.0012 |
| Our DFT code | r2scan+rvv10 | 500 | Cs10Na2Sb4O16 | 22.715 | 10 | −94907.18847 | 4.4995 7.9793 | 0.057 | 0.0016 |
| Our DFT code | r2scan+rvv10 | 500 | Cs10Na2Sb4O16 | 22.907 | 10 | −94907.19643 | 4.4048 7.8677 | −0.036 | 0.0007 |
| Our DFT code | r2scan+rvv10 | 500 | Cs10Na2Sb4O16 | 22.894 | 10 | −94907.20590 | 4.4048 7.8752 | −0.045 | 0.0009 |
| Our DFT code | r2scan+rvv10 | 500 | Cs10Na2Sb4O16 | 22.855 | 10 | −94907.21029 | 4.4144 7.8935 | −0.002 | 0.0017 |
| Our DFT code | r2scan+rvv10 | 500 | Cs10Na2Sb4O16 | 22.316 | 10 | −94908.02861 | 4.6966 8.1952 | −0.005 | 0.0007 |
| Our DFT code | r2scan+rvv10 | 500 | Cs10Na2Sb4O16 | 22.313 | 10 | −94908.02959 | 4.6984 8.1967 | −0.002 | 0.0004 |
| Our DFT code | r2scan+rvv10 | 500 | Cs10Na2Sb4O16 | 22.613 | 10 | −94907.46249 | 4.5342 8.0347 | −0.016 | 0.0012 |
| Our DFT code | r2scan+rvv10 | 500 | Cs10Na2Sb4O16 | 22.600 | 10 | −94907.46038 | 4.5391 8.0420 | 0.005 | 0.0014 |
| Our DFT code | r2scan+rvv10 | 500 | Cs10Na2Sb4O16 | 22.324 | 10 | −94907.90505 | 4.7071 8.1913 | −0.003 | 0.0007 |
| Our DFT code | r2scan+rvv10 | 500 | Cs10Na2Sb4O16 | 22.472 | 10 | −94907.61110 | 4.6369 8.1120 | −0.051 | 0.0008 |
| Our DFT code | r2scan+rvv10 | 500 | Cs10Na2Sb4O16 | 22.420 | 10 | −94907.61813 | 4.6713 8.1400 | −0.030 | 0.0004 |
| Our DFT code | r2scan+rvv10 | 500 | Cs10Na2Sb4O16 | 22.334 | 10 | −94907.62431 | 4.7256 8.1868 | 0.025 | 0.0017 |
| Our DFT code | r2scan+rvv10 | 500 | Cs10Na2Sb4O16 | 22.371 | 10 | −94907.62280 | 4.7029 8.1665 | −0.004 | 0.0002 |
